# HSE06 under pressure for F2-1: ZrTa2In3F23

Its self-consistent runs, the preliminary ones and those for corrections included. Energies and band edges depend on the cutoff and k-points, and different programs and functionals share no zero. A gap that is reported also takes in k-points off these meshes
| Program | Functional | Cutoff (eV) | Cell | Å³/atom | k-points | Energy (eV) | Band edges on its mesh (eV) | Pressure (GPa) | Largest force (eV/Å) |
| --- | --- | --- | --- | --- | --- | --- | --- | --- | --- |
| Our DFT code | r2scan+rvv10 | 500 | In6Zr2Ta4F46 | 13.763 | 30 | −119101.77813 | 1.6404 7.1965 | −0.006 | 0.0006 |
| Our DFT code | r2scan+rvv10 | 500 | In6Zr2Ta4F46 | 13.901 | 30 | −119101.76831 | 1.5225 7.0766 | −0.181 | 0.0012 |
| Our DFT code | r2scan+rvv10 | 500 | In6Zr2Ta4F46 | 13.901 | 30 | −119101.76174 | 1.5256 7.0643 | −0.325 | 0.0009 |
| Our DFT code | r2scan+rvv10 | 500 | In6Zr2Ta4F46 | 13.901 | 30 | −119101.76947 | 1.5212 7.0720 | −0.199 | 0.0007 |
| Our DFT code | r2scan+rvv10 | 500 | In6Zr2Ta4F46 | 13.763 | 30 | −119101.76779 | 1.6364 7.2019 | 0.007 | 0.0011 |
| Our DFT code | r2scan+rvv10 | 500 | In6Zr2Ta4F46 | 13.763 | 30 | −119101.76640 | 1.6415 7.1951 | −0.011 | 0.0006 |
| Our DFT code | r2scan+rvv10 | 500 | In6Zr2Ta4F46 | 13.763 | 30 | −119101.76909 | 1.6491 7.1919 | 0.002 | 0.0005 |
| Our DFT code | r2scan+rvv10 | 500 | In6Zr2Ta4F46 | 13.491 | 30 | −119101.75655 | 1.8786 7.4517 | 0.470 | 0.0025 |
| Our DFT code | r2scan+rvv10 | 500 | In6Zr2Ta4F46 | 14.041 | 30 | −119101.75786 | 1.4060 6.9520 | −0.371 | 0.0015 |
| Our DFT code | r2scan+rvv10 | 500 | In6Zr2Ta4F46 | 13.491 | 30 | −119101.75666 | 1.8785 7.4515 | 0.469 | 0.0023 |
| Our DFT code | r2scan+rvv10 | 500 | In6Zr2Ta4F46 | 14.041 | 30 | −119101.75780 | 1.4061 6.9519 | −0.373 | 0.0016 |
| Our DFT code | hse06 | 500 | In6Zr2Ta4F46 | 13.763 | 4 | −118936.77210 | 0.5780 7.6052 |  |  |
| Our DFT code | r2scan+rvv10 | 500 | In6Zr2Ta4F46 | 13.491 | 10 | −119101.75667 | 1.8802 7.4515 |  |  |
| Our DFT code | r2scan+rvv10 | 500 | In6Zr2Ta4F46 | 13.763 | 10 | −119101.77808 | 1.6421 7.1965 |  |  |
| Our DFT code | r2scan+rvv10 | 500 | In6Zr2Ta4F46 | 14.041 | 10 | −119101.75791 | 1.4078 6.9519 |  |  |
| Our DFT code | hse06 | 500 | In6Zr2Ta4F46 | 13.491 | 4 | −118936.50958 | 0.8133 7.8788 |  |  |
| Our DFT code | hse06 | 500 | In6Zr2Ta4F46 | 13.763 | 4 | −118936.79045 | 0.5626 7.6189 |  |  |
| Our DFT code | hse06 | 500 | In6Zr2Ta4F46 | 14.041 | 4 | −118937.01977 | 0.3272 7.3695 |  |  |
